# More states and competing phases in DFT: La2Cr5O18

DFT here is VASP in r²SCAN+rVV10.

S15, as DFT relaxed it:
P1; a 4.989, b 6.494, c 11.310, α 90.7, β 99.0, γ 108.8
La 0.388 0.875 0.677
La 0.316 0.103 0.327
Cr 0.626 0.433 0.876
Cr 0.754 0.718 0.424
Cr 0.104 0.539 0.144
Cr 0.197 0.060 0.976
Cr 0.963 0.266 0.587
O 0.066 0.737 0.220
O 0.419 0.605 0.118
O 0.065 0.505 0.659
O 0.676 0.900 0.339
O 0.675 0.248 0.797
O 0.607 0.168 0.543
O 0.293 0.323 0.912
O 0.870 0.992 0.986
O 0.114 0.284 0.470
O 0.045 0.085 0.674
O 0.256 0.889 0.886
O 0.870 0.498 0.002
O 0.635 0.641 0.801
O 0.609 0.702 0.544
O 0.112 0.814 0.467
O 0.644 0.478 0.354
O 0.393 0.090 0.108
O 0.033 0.318 0.215
La has 8 O at 2.41–2.62 Å; Cr has 4 O at 1.57–1.81 Å.

The relaxation of S15 on the coarser k-mesh, printed by the script:
step   energy/eV  volume/Å³  force/(eV/Å)  pressure/GPa  cycles
   1  -301.05131    345.251        0.6942        -2.408      38
   2  -301.05078    338.376         0.684        -1.443      23
   3  -301.11751    341.225        0.0452         0.257      18
   4  -301.11935    341.858        0.0162         0.071      28

VASP's OSZICAR for S15, on the final 5×4×2 k-mesh:
       N       E                     dE             d eps       ncg     rms          rms(c)
DAV:   1    -0.327861012015E+03   -0.32786E+03   -0.78685E+01 10932   0.196E+02    0.320E+01
DAV:   2    -0.316226363630E+03    0.11635E+02   -0.95001E+01 10536   0.202E+02    0.414E+01
DAV:   3    -0.301590811758E+03    0.14636E+02   -0.52201E+01  8852   0.199E+02    0.106E+01
DAV:   4    -0.301004767893E+03    0.58604E+00   -0.14523E+01 11404   0.554E+01    0.349E+00
DAV:   5    -0.301127968241E+03   -0.12320E+00   -0.27882E+00 11404   0.194E+01    0.258E+00
DAV:   6    -0.301120878681E+03    0.70896E-02   -0.85345E-01 11224   0.129E+01    0.146E+00
DAV:   7    -0.301123636611E+03   -0.27579E-02   -0.29011E-01 11376   0.808E+00    0.122E+00
DAV:   8    -0.301125548216E+03   -0.19116E-02   -0.10655E-01 11304   0.509E+00    0.862E-01
DAV:   9    -0.301123468523E+03    0.20797E-02   -0.50430E-02 11296   0.362E+00    0.562E-01
DAV:  10    -0.301122176454E+03    0.12921E-02   -0.27942E-02 10712   0.305E+00    0.338E-01
DAV:  11    -0.301121559900E+03    0.61655E-03   -0.13959E-02 11264   0.187E+00    0.196E-01
DAV:  12    -0.301122033508E+03   -0.47361E-03   -0.73655E-03 11440   0.787E-01    0.109E-01
DAV:  13    -0.301122143842E+03   -0.11033E-03   -0.21782E-03 11424   0.541E-01    0.747E-02
DAV:  14    -0.301122234158E+03   -0.90316E-04   -0.10084E-03 10464   0.437E-01    0.740E-02
DAV:  15    -0.301122242025E+03   -0.78668E-05   -0.57398E-04 10912   0.322E-01    0.491E-02
DAV:  16    -0.301122229480E+03    0.12544E-04   -0.17062E-04  8944   0.180E-01    0.402E-02
DAV:  17    -0.301122235308E+03   -0.58276E-05   -0.77888E-05  8216   0.983E-02    0.359E-02
DAV:  18    -0.301122236935E+03   -0.16275E-05   -0.18158E-05  5742   0.694E-02
   1 F= -.30112224E+03 E0= -.30112224E+03  d E =-.128543E-20

S21, as DFT relaxed it:
P1; a 6.839, b 9.588, c 11.210, α 95.0, β 97.5, γ 105.7
La 0.342 0.239 0.312
La 0.784 0.885 0.678
La 0.853 0.737 0.329
La 0.251 0.371 0.670
Cr 0.472 0.883 0.120
Cr 0.244 0.981 0.565
Cr 0.648 0.206 0.857
Cr 0.924 0.949 0.053
Cr 0.367 0.642 0.424
Cr 0.950 0.414 0.118
Cr 0.742 0.472 0.570
Cr 0.279 0.747 0.840
Cr 0.345 0.427 0.011
Cr 0.854 0.139 0.414
O 0.572 0.322 0.780
O 0.457 0.089 0.886
O 0.686 0.213 0.348
O 0.195 0.105 0.658
O 0.531 0.758 0.190
O 0.598 0.766 0.462
O 0.686 0.986 0.075
O 0.105 0.094 0.107
O 0.783 0.074 0.534
O 0.880 0.005 0.321
O 0.428 0.342 0.117
O 0.287 0.806 0.997
O 0.389 0.984 0.208
O 0.297 0.043 0.440
O 0.505 0.355 0.530
O 0.436 0.928 0.623
O 0.912 0.912 0.910
O 0.788 0.127 0.785
O 0.134 0.825 0.764
O 0.182 0.573 0.811
O 0.199 0.710 0.351
O 0.726 0.607 0.664
O 0.020 0.322 0.216
O 0.087 0.260 0.452
O 0.165 0.513 0.069
O 0.529 0.548 0.978
O 0.290 0.582 0.546
O 0.402 0.510 0.334
O 0.944 0.814 0.124
O 0.797 0.301 0.998
O 0.838 0.523 0.176
O 0.820 0.533 0.449
O 0.021 0.846 0.532
O 0.901 0.388 0.631
O 0.224 0.315 0.892
O 0.507 0.790 0.805
La has 8 or 9 O at 2.42–2.74 Å; Cr has 4 O at 1.57–1.81 Å.

The relaxation of S21 on the coarser k-mesh, printed by the script:
step   energy/eV  volume/Å³  force/(eV/Å)  pressure/GPa  cycles
   1  -602.05628    702.735        0.6598        -2.359      18
   2  -602.05564    689.025         0.672        -1.553      24
   3  -602.19472    694.097        0.1463         -0.18      19
   4  -602.19728    695.042        0.1111          0.13      25
   5  -602.19913    695.806        0.0219         0.018      33

VASP's OSZICAR for S21, on the final 4×3×2 k-mesh:
       N       E                     dE             d eps       ncg     rms          rms(c)
DAV:   1    -0.632057205164E+03   -0.63206E+03   -0.75877E+01 13110   0.123E+02    0.422E+01
DAV:   2    -0.656784949391E+03   -0.24728E+02   -0.12265E+02 13200   0.216E+02    0.762E+01
DAV:   3    -0.601904274981E+03    0.54881E+02   -0.56408E+01  9090   0.209E+02    0.998E+00
DAV:   4    -0.602270454764E+03   -0.36618E+00   -0.16648E+01 12920   0.631E+01    0.633E+00
DAV:   5    -0.602121631152E+03    0.14882E+00   -0.36171E+00 12750   0.243E+01    0.241E+00
DAV:   6    -0.602175822456E+03   -0.54191E-01   -0.13161E+00 14140   0.114E+01    0.149E+00
DAV:   7    -0.602200283842E+03   -0.24461E-01   -0.31314E-01 14210   0.499E+00    0.157E+00
DAV:   8    -0.602205666169E+03   -0.53823E-02   -0.10977E-01 14280   0.326E+00    0.147E+00
DAV:   9    -0.602202690666E+03    0.29755E-02   -0.43745E-02 14280   0.198E+00    0.115E+00
DAV:  10    -0.602196382106E+03    0.63086E-02   -0.25622E-02 14100   0.184E+00    0.517E-01
DAV:  11    -0.602194061088E+03    0.23210E-02   -0.23158E-02 12980   0.204E+00    0.565E-01
DAV:  12    -0.602195727377E+03   -0.16663E-02   -0.24366E-02 14260   0.135E+00    0.355E-01
DAV:  13    -0.602196090106E+03   -0.36273E-03   -0.69050E-03 14280   0.797E-01    0.293E-01
DAV:  14    -0.602196467143E+03   -0.37704E-03   -0.26504E-03 14280   0.382E-01    0.309E-01
DAV:  15    -0.602196677044E+03   -0.20990E-03   -0.12527E-03 12250   0.311E-01    0.324E-01
DAV:  16    -0.602196552022E+03    0.12502E-03   -0.73639E-04 11970   0.258E-01    0.317E-01
DAV:  17    -0.602196030620E+03    0.52140E-03   -0.25754E-03 14080   0.476E-01    0.372E-01
DAV:  18    -0.602196019942E+03    0.10679E-04   -0.32270E-03 13800   0.497E-01    0.401E-01
DAV:  19    -0.602195581025E+03    0.43892E-03   -0.10993E-03 13080   0.324E-01    0.277E-01
DAV:  20    -0.602195179977E+03    0.40105E-03   -0.94218E-04 13620   0.255E-01    0.117E-01
DAV:  21    -0.602195193474E+03   -0.13497E-04   -0.57724E-04 12190   0.206E-01    0.975E-02
DAV:  22    -0.602195175990E+03    0.17483E-04   -0.29499E-04 11790   0.149E-01    0.646E-02
DAV:  23    -0.602195185642E+03   -0.96516E-05   -0.21051E-04 10140   0.117E-01    0.598E-02
DAV:  24    -0.602195186070E+03   -0.42811E-06   -0.70853E-05  8480   0.987E-02
   1 F= -.60219519E+03 E0= -.60219519E+03  d E =-.402350E-22

S22, as DFT relaxed it:
P1; a 6.832, b 9.592, c 11.477, α 104.5, β 93.5, γ 105.7
La 0.304 0.417 0.328
La 0.053 0.950 0.676
La 0.818 0.925 0.316
La 0.589 0.469 0.676
Cr 0.109 0.646 0.121
Cr 0.539 0.805 0.564
Cr 0.277 0.720 0.858
Cr 0.660 0.585 0.015
Cr 0.845 0.568 0.414
Cr 0.588 0.174 0.121
Cr 0.043 0.309 0.575
Cr 0.641 0.172 0.842
Cr 0.103 0.072 0.052
Cr 0.352 0.070 0.425
O 0.318 0.566 0.784
O 0.481 0.854 0.886
O 0.136 0.969 0.461
O 0.635 0.727 0.658
O 0.093 0.788 0.222
O 0.984 0.691 0.533
O 0.867 0.526 0.073
O 0.949 0.958 0.109
O 0.976 0.462 0.342
O 0.763 0.656 0.326
O 0.121 0.244 0.120
O 0.198 0.701 0.000
O 0.248 0.563 0.176
O 0.412 0.678 0.442
O 0.262 0.411 0.539
O 0.380 0.890 0.623
O 0.040 0.034 0.908
O 0.395 0.113 0.808
O 0.748 0.059 0.763
O 0.721 0.334 0.815
O 0.637 0.463 0.456
O 0.105 0.220 0.669
O 0.561 0.333 0.189
O 0.486 0.193 0.547
O 0.352 0.047 0.077
O 0.459 0.447 0.982
O 0.485 0.963 0.357
O 0.277 0.155 0.330
O 0.629 0.724 0.120
O 0.713 0.188 0.999
O 0.716 0.120 0.211
O 0.915 0.188 0.449
O 0.745 0.917 0.526
O 0.911 0.420 0.633
O 0.723 0.635 0.895
O 0.099 0.758 0.782
La has 8 or 9 O at 2.39–2.71 Å; Cr has 4 O at 1.57–1.81 Å.

The relaxation of S22 on the coarser k-mesh, printed by the script:
step   energy/eV  volume/Å³  force/(eV/Å)  pressure/GPa  cycles
   1  -602.03317    700.992        0.6653        -2.393      15
   2  -602.03255    687.382        0.6769        -1.474      25
   3  -602.17308    692.659        0.1187         0.063      20
   4  -602.17479    693.861        0.1436         0.126      19
   5  -602.17785    694.441        0.0215        -0.065      29

VASP's OSZICAR for S22, on the final 4×3×2 k-mesh:
       N       E                     dE             d eps       ncg     rms          rms(c)
DAV:   1    -0.606502163433E+03   -0.60650E+03   -0.21467E+01 13590   0.499E+01    0.197E+01
DAV:   2    -0.614392017769E+03   -0.78899E+01   -0.30483E+01 12370   0.126E+02    0.272E+01
DAV:   3    -0.602133668945E+03    0.12258E+02   -0.77968E+00 11310   0.726E+01    0.482E+00
DAV:   4    -0.602178250852E+03   -0.44582E-01   -0.21779E+00 12570   0.190E+01    0.235E+00
DAV:   5    -0.602210323352E+03   -0.32072E-01   -0.77999E-01 13775   0.106E+01    0.222E+00
DAV:   6    -0.602183673361E+03    0.26650E-01   -0.29541E-01 14280   0.605E+00    0.112E+00
DAV:   7    -0.602187703408E+03   -0.40300E-02   -0.13997E-01 14100   0.405E+00    0.985E-01
DAV:   8    -0.602183485654E+03    0.42178E-02   -0.52094E-02 13780   0.309E+00    0.602E-01
DAV:   9    -0.602182263229E+03    0.12224E-02   -0.20989E-02 14110   0.174E+00    0.361E-01
DAV:  10    -0.602181415835E+03    0.84739E-03   -0.89138E-03 14220   0.103E+00    0.226E-01
DAV:  11    -0.602180973109E+03    0.44273E-03   -0.71731E-03 14270   0.813E-01    0.146E-01
DAV:  12    -0.602181174439E+03   -0.20133E-03   -0.38469E-03 14280   0.567E-01    0.110E-01
DAV:  13    -0.602181344884E+03   -0.17045E-03   -0.14510E-03 13360   0.345E-01    0.774E-02
DAV:  14    -0.602181401389E+03   -0.56505E-04   -0.69531E-04 11250   0.231E-01    0.349E-02
DAV:  15    -0.602181427031E+03   -0.25642E-04   -0.38188E-04 10770   0.191E-01    0.259E-02
DAV:  16    -0.602181443091E+03   -0.16060E-04   -0.19883E-04 10490   0.140E-01    0.218E-02
DAV:  17    -0.602181448768E+03   -0.56763E-05   -0.69678E-05  8730   0.979E-02
   1 F= -.60218145E+03 E0= -.60218145E+03  d E =-.541793E-30

S28, as DFT relaxed it:
P21; a 6.986, b 9.164, c 11.275, α 90.0, β 92.5, γ 90.0
La 2a 0.119 0.575 0.764
La 2a 0.862 0.170 0.759
Cr 2a 0.535 0.860 0.450
Cr 2a 0.114 0.917 0.978
Cr 2a 0.120 0.907 0.528
Cr 2a 0.641 0.765 0.804
Cr 2a 0.377 0.278 0.898
O 2a 0.381 0.453 0.878
O 2a 0.707 0.924 0.759
O 2a 0.008 0.037 0.591
O 2a 0.777 0.713 0.199
O 2a 0.234 0.137 0.253
O 2a 0.413 0.710 0.117
O 2a 0.583 0.240 0.228
O 2a 0.581 0.242 0.634
O 2a 0.360 0.949 0.536
O 2a 0.644 0.981 0.374
O 2a 0.311 0.253 0.043
O 2a 0.315 0.277 0.467
O 2a 0.093 0.755 0.597
O 2a 0.954 0.390 0.612
O 2a 0.325 0.969 0.956
O 2a 0.926 0.269 0.102
O 2a 0.077 0.891 0.125
O 2a 0.962 0.044 0.933
La has 8 O at 2.36–2.70 Å; Cr has 4 O at 1.57–1.79 Å.

The relaxation of S28 on the coarser k-mesh, printed by the script:
step   energy/eV  volume/Å³  force/(eV/Å)  pressure/GPa  cycles
   1  -602.03279    730.201        0.6496        -2.346      16
   2  -602.03744    715.691        0.6552         -1.55      19
   3  -602.16527    719.703        0.0709         0.188      19
   4   -602.1676    721.197        0.0374        -0.066      18

VASP's OSZICAR for S28, on the final 4×3×2 k-mesh:
       N       E                     dE             d eps       ncg     rms          rms(c)
DAV:   1    -0.605799377456E+03   -0.60580E+03   -0.18804E+01 12240   0.488E+01    0.180E+01
DAV:   2    -0.612290598921E+03   -0.64912E+01   -0.23072E+01 10152   0.112E+02    0.252E+01
DAV:   3    -0.601998345812E+03    0.10292E+02   -0.54368E+00  9900   0.655E+01    0.365E+00
DAV:   4    -0.602135399920E+03   -0.13705E+00   -0.26512E+00 11106   0.212E+01    0.209E+00
DAV:   5    -0.602153550165E+03   -0.18150E-01   -0.81494E-01 11880   0.109E+01    0.102E+00
DAV:   6    -0.602160513840E+03   -0.69637E-02   -0.31486E-01 12240   0.571E+00    0.803E-01
DAV:   7    -0.602162639554E+03   -0.21257E-02   -0.11103E-01 12150   0.340E+00    0.622E-01
DAV:   8    -0.602162790080E+03   -0.15053E-03   -0.59779E-02 12114   0.271E+00    0.460E-01
DAV:   9    -0.602161847356E+03    0.94272E-03   -0.35045E-02 12213   0.199E+00    0.167E-01
DAV:  10    -0.602162783467E+03   -0.93611E-03   -0.18992E-02 12195   0.119E+00    0.117E-01
DAV:  11    -0.602163380708E+03   -0.59724E-03   -0.83688E-03 12240   0.929E-01    0.987E-02
DAV:  12    -0.602163697588E+03   -0.31688E-03   -0.40413E-03 12222   0.523E-01    0.696E-02
DAV:  13    -0.602163837975E+03   -0.14039E-03   -0.19170E-03 11160   0.410E-01    0.423E-02
DAV:  14    -0.602163945841E+03   -0.10787E-03   -0.10839E-03 10053   0.255E-01    0.320E-02
DAV:  15    -0.602163993933E+03   -0.48092E-04   -0.51527E-04  9189   0.213E-01    0.309E-02
DAV:  16    -0.602164016704E+03   -0.22771E-04   -0.24778E-04  8991   0.126E-01    0.366E-02
DAV:  17    -0.602164041141E+03   -0.24438E-04   -0.14261E-04  8244   0.117E-01    0.538E-02
DAV:  18    -0.602164043847E+03   -0.27061E-05   -0.52439E-05  6462   0.942E-02
   1 F= -.60216404E+03 E0= -.60216404E+03  d E =-.353968E-57

S9, as DFT relaxed it:
P1; a 5.026, b 8.970, c 8.972, α 88.1, β 73.8, γ 73.8
La 0.261 0.744 0.817
La 0.262 0.135 0.426
Cr 0.611 0.484 0.418
Cr 0.909 0.399 0.820
Cr 0.610 0.736 0.166
Cr 0.909 0.138 0.081
Cr 0.772 0.989 0.671
O 0.551 0.871 0.295
O 0.949 0.991 0.972
O 0.732 0.816 0.724
O 0.509 0.578 0.260
O 0.423 0.365 0.478
O 0.949 0.290 0.672
O 0.113 0.089 0.194
O 0.553 0.116 0.797
O 0.421 0.796 0.047
O 0.578 0.502 0.880
O 0.948 0.389 0.363
O 0.578 0.199 0.184
O 0.732 0.042 0.497
O 0.947 0.681 0.070
O 0.552 0.614 0.553
O 0.113 0.512 0.770
O 0.999 0.291 0.972
O 0.123 0.973 0.655
La has 9 O at 2.46–2.90 Å; Cr has 4 O at 1.58–1.75 Å.

The relaxation of S9 on the coarser k-mesh, printed by the script:
step   energy/eV  volume/Å³  force/(eV/Å)  pressure/GPa  cycles
   1  -301.10709    382.262        0.5502        -2.091      45
   2  -301.11106     374.65        0.5887         -1.81      22
   3  -301.16776    375.327        0.0528         0.153      21
   4  -301.17077    374.438        0.0764        -0.182      23
   5  -301.14713    368.252        0.2367        -0.547      25
   6   -301.1696    372.696         0.022         0.079      20

VASP's OSZICAR for S9, on the final 5×3×3 k-mesh:
       N       E                     dE             d eps       ncg     rms          rms(c)
DAV:   1    -0.302428849929E+03   -0.30243E+03   -0.68265E+00 11432   0.431E+01    0.959E+00
DAV:   2    -0.304268035148E+03   -0.18392E+01   -0.82218E+00  9520   0.791E+01    0.173E+01
DAV:   3    -0.301068261164E+03    0.31998E+01   -0.34736E+00  9688   0.626E+01    0.230E+00
DAV:   4    -0.301164974099E+03   -0.96713E-01   -0.10801E+00 11952   0.122E+01    0.147E+00
DAV:   5    -0.301169405642E+03   -0.44315E-02   -0.16838E-01 11680   0.610E+00    0.741E-01
DAV:   6    -0.301167671301E+03    0.17343E-02   -0.42976E-02 11512   0.326E+00    0.432E-01
DAV:   7    -0.301168870296E+03   -0.11990E-02   -0.14894E-02 11824   0.152E+00    0.352E-01
DAV:   8    -0.301169179206E+03   -0.30891E-03   -0.51327E-03 11560   0.970E-01    0.289E-01
DAV:   9    -0.301169231699E+03   -0.52494E-04   -0.25896E-03 11712   0.697E-01    0.204E-01
DAV:  10    -0.301169293707E+03   -0.62007E-04   -0.14956E-03 11792   0.479E-01    0.865E-02
DAV:  11    -0.301169257339E+03    0.36368E-04   -0.49214E-04 11320   0.253E-01    0.115E-01
DAV:  12    -0.301169254733E+03    0.26063E-05   -0.21405E-04  9056   0.147E-01    0.106E-01
DAV:  13    -0.301169260012E+03   -0.52793E-05   -0.76887E-05  8364   0.135E-01    0.299E-02
DAV:  14    -0.301169281433E+03   -0.21420E-04   -0.32263E-05  6160   0.941E-02    0.379E-02
DAV:  15    -0.301169280396E+03    0.10368E-05   -0.11566E-05  5454   0.865E-02
   1 F= -.30116928E+03 E0= -.30116928E+03  d E =-.493336E-26

S11, as DFT relaxed it:
P1; a 6.354, b 6.915, c 8.848, α 76.6, β 82.6, γ 82.6
La 0.820 0.009 0.464
La 0.433 0.283 0.826
Cr 0.004 0.437 0.499
Cr 0.379 0.857 0.624
Cr 0.341 0.331 0.242
Cr 0.947 0.962 0.014
Cr 0.870 0.571 0.908
O 0.336 0.559 0.162
O 0.910 0.026 0.181
O 0.898 0.713 0.044
O 0.080 0.302 0.352
O 0.789 0.343 0.591
O 0.365 0.653 0.756
O 0.185 0.995 0.931
O 0.067 0.398 0.916
O 0.371 0.192 0.115
O 0.520 0.811 0.468
O 0.197 0.394 0.607
O 0.776 0.087 0.900
O 0.863 0.704 0.735
O 0.530 0.267 0.357
O 0.968 0.671 0.422
O 0.521 0.018 0.674
O 0.142 0.965 0.585
O 0.656 0.461 0.956
La has 9 O at 2.39–2.87 Å; Cr has 4 O at 1.57–1.82 Å.

The relaxation of S11 on the coarser k-mesh, printed by the script:
step   energy/eV  volume/Å³  force/(eV/Å)  pressure/GPa  cycles
   1  -300.98583    376.561        0.7312        -2.251      23
   2  -300.98499    369.075        0.7565        -1.576      21
   3  -301.05596    371.532        0.0636         0.292      18
   4  -301.05794    373.067        0.0273        -0.012      26

VASP's OSZICAR for S11, on the final 4×4×3 k-mesh:
       N       E                     dE             d eps       ncg     rms          rms(c)
DAV:   1    -0.311663592867E+03   -0.31166E+03   -0.37409E+01 12564   0.962E+01    0.307E+01
DAV:   2    -0.325348929373E+03   -0.13685E+02   -0.10197E+02  9954   0.301E+02    0.344E+01
DAV:   3    -0.302382358758E+03    0.22967E+02   -0.27366E+01 11668   0.150E+02    0.127E+01
DAV:   4    -0.301930580856E+03    0.45178E+00   -0.10117E+01 13428   0.363E+01    0.994E+00
DAV:   5    -0.301365608298E+03    0.56497E+00   -0.19705E+00 13520   0.178E+01    0.676E+00
DAV:   6    -0.301011699554E+03    0.35391E+00   -0.12784E+00 12400   0.184E+01    0.215E+00
DAV:   7    -0.301085247244E+03   -0.73548E-01   -0.86939E-01 13520   0.112E+01    0.198E+00
DAV:   8    -0.301062328995E+03    0.22918E-01   -0.18114E-01 12936   0.744E+00    0.128E+00
DAV:   9    -0.301056710971E+03    0.56180E-02   -0.46957E-02 13184   0.327E+00    0.836E-01
DAV:  10    -0.301057021565E+03   -0.31059E-03   -0.19382E-02 13512   0.174E+00    0.448E-01
DAV:  11    -0.301057499772E+03   -0.47821E-03   -0.71362E-03 13128   0.113E+00    0.303E-01
DAV:  12    -0.301057362923E+03    0.13685E-03   -0.31566E-03 13440   0.860E-01    0.289E-01
DAV:  13    -0.301057415226E+03   -0.52303E-04   -0.10463E-03 13432   0.388E-01    0.202E-01
DAV:  14    -0.301057344318E+03    0.70908E-04   -0.64448E-04 12240   0.279E-01    0.322E-02
DAV:  15    -0.301057384497E+03   -0.40179E-04   -0.32450E-04 12112   0.174E-01    0.748E-02
DAV:  16    -0.301057380068E+03    0.44294E-05   -0.82258E-05  9168   0.135E-01    0.534E-02
DAV:  17    -0.301057375244E+03    0.48240E-05   -0.23744E-05  7120   0.964E-02
   1 F= -.30105738E+03 E0= -.30105738E+03  d E =-.135634E-71

S12, as DFT relaxed it:
P1; a 8.862, b 9.124, c 10.730, α 70.0, β 68.3, γ 85.5
La 0.827 0.280 0.868
La 0.220 0.871 0.416
La 0.918 0.220 0.302
La 0.291 0.826 0.843
Cr 0.265 0.488 0.740
Cr 0.848 0.612 0.033
Cr 0.552 0.252 0.643
Cr 0.626 0.819 0.471
Cr 0.002 0.987 0.122
Cr 0.209 0.541 0.259
Cr 0.837 0.609 0.611
Cr 0.387 0.276 0.165
Cr 0.571 0.868 0.034
Cr 0.122 0.115 0.592
O 0.429 0.103 0.704
O 0.696 0.013 0.990
O 0.905 0.156 0.094
O 0.446 0.420 0.644
O 0.291 0.543 0.860
O 0.939 0.761 0.590
O 0.510 0.809 0.390
O 0.977 0.110 0.741
O 0.654 0.231 0.744
O 0.949 0.461 0.610
O 0.223 0.638 0.629
O 0.406 0.881 0.158
O 0.229 0.955 0.620
O 0.676 0.274 0.481
O 0.121 0.354 0.815
O 0.833 0.507 0.944
O 0.663 0.695 0.094
O 0.156 0.993 0.977
O 0.397 0.118 0.289
O 0.725 0.987 0.402
O 0.235 0.267 0.530
O 0.384 0.433 0.225
O 0.211 0.635 0.361
O 0.997 0.740 0.930
O 0.531 0.864 0.900
O 0.881 0.843 0.169
O 0.223 0.272 0.135
O 0.883 0.493 0.170
O 0.211 0.658 0.107
O 0.518 0.796 0.635
O 0.061 0.978 0.256
O 0.545 0.300 0.022
O 0.049 0.425 0.340
O 0.692 0.552 0.764
O 0.755 0.663 0.476
O 0.051 0.099 0.470
La has 8 or 9 O at 2.40–2.73 Å; Cr has 4 O at 1.58–1.76 Å.

The relaxation of S12 on the coarser k-mesh, printed by the script:
step   energy/eV  volume/Å³  force/(eV/Å)  pressure/GPa  cycles
   1   -602.0815    765.471        0.5898        -2.138      15
   2  -602.07614    750.262        0.6171        -1.582      21
   3  -602.19443    754.929        0.0569         0.365      18
   4  -602.19561    758.053        0.0696        -0.111      21
   5  -602.19881    756.136        0.0251         0.127      49

VASP's OSZICAR for S12, on the final 3×3×3 k-mesh:
       N       E                     dE             d eps       ncg     rms          rms(c)
DAV:   1    -0.638272230775E+03   -0.63827E+03   -0.89799E+01 11550   0.147E+02    0.448E+01
DAV:   2    -0.649221925118E+03   -0.10950E+02   -0.12665E+02 12150   0.237E+02    0.672E+01
DAV:   3    -0.601789851036E+03    0.47432E+02   -0.58646E+01  8505   0.200E+02    0.103E+01
DAV:   4    -0.602159647155E+03   -0.36980E+00   -0.16680E+01 13390   0.611E+01    0.597E+00
DAV:   5    -0.602162026377E+03   -0.23792E-02   -0.53400E+00 14140   0.210E+01    0.370E+00
DAV:   6    -0.602168827357E+03   -0.68010E-02   -0.16399E+00 14240   0.119E+01    0.274E+00
DAV:   7    -0.602209283785E+03   -0.40456E-01   -0.55724E-01 13900   0.902E+00    0.207E+00
DAV:   8    -0.602196623555E+03    0.12660E-01   -0.27707E-01 14040   0.587E+00    0.117E+00
DAV:   9    -0.602192601950E+03    0.40216E-02   -0.12159E-01 14060   0.378E+00    0.928E-01
DAV:  10    -0.602196743238E+03   -0.41413E-02   -0.43804E-02 14280   0.196E+00    0.857E-01
DAV:  11    -0.602198385701E+03   -0.16425E-02   -0.22314E-02 14260   0.111E+00    0.127E+00
DAV:  12    -0.602198722429E+03   -0.33673E-03   -0.11788E-02 14240   0.106E+00    0.830E-01
DAV:  13    -0.602198513259E+03    0.20917E-03   -0.53049E-03 13840   0.892E-01    0.473E-01
DAV:  14    -0.602198058373E+03    0.45489E-03   -0.24569E-03 14280   0.540E-01    0.294E-01
DAV:  15    -0.602198038160E+03    0.20213E-04   -0.10596E-03 13490   0.272E-01    0.251E-01
DAV:  16    -0.602198073242E+03   -0.35082E-04   -0.42396E-04 11320   0.199E-01    0.236E-01
DAV:  17    -0.602198028572E+03    0.44671E-04   -0.36181E-04 10890   0.148E-01    0.180E-01
DAV:  18    -0.602198007774E+03    0.20798E-04   -0.17309E-04 10380   0.133E-01    0.158E-01
DAV:  19    -0.602197902574E+03    0.10520E-03   -0.38498E-04 12190   0.171E-01    0.126E-01
DAV:  20    -0.602197852580E+03    0.49995E-04   -0.56572E-04 12360   0.174E-01    0.126E-01
DAV:  21    -0.602197848475E+03    0.41053E-05   -0.18478E-04 10120   0.147E-01    0.123E-01
DAV:  22    -0.602197829912E+03    0.18562E-04   -0.14467E-05  5880   0.809E-02    0.107E-01
DAV:  23    -0.602197787856E+03    0.42057E-04   -0.29032E-04 10810   0.145E-01    0.463E-02
DAV:  24    -0.602197817525E+03   -0.29670E-04   -0.30507E-04 11210   0.145E-01    0.706E-02
DAV:  25    -0.602197789278E+03    0.28248E-04   -0.10451E-04  8460   0.142E-01    0.336E-02
DAV:  26    -0.602197784608E+03    0.46699E-05   -0.14668E-05  5800   0.659E-02
   1 F= -.60219778E+03 E0= -.60219778E+03  d E =-.263376E-32

S13, as DFT relaxed it:
P1; a 8.829, b 8.956, c 10.553, α 73.8, β 70.5, γ 88.3
La 0.767 0.093 0.089
La 0.196 0.719 0.600
La 0.710 0.164 0.658
La 0.089 0.751 0.166
Cr 0.505 0.704 0.231
Cr 0.371 0.166 0.022
Cr 0.669 0.586 0.446
Cr 0.156 0.372 0.444
Cr 0.027 0.019 0.814
Cr 0.474 0.751 0.823
Cr 0.451 0.123 0.435
Cr 0.759 0.496 0.820
Cr 0.128 0.418 0.978
Cr 0.967 0.972 0.379
O 0.819 0.616 0.301
O 0.006 0.271 0.010
O 0.848 0.101 0.835
O 0.532 0.552 0.183
O 0.332 0.767 0.229
O 0.362 0.965 0.442
O 0.171 0.482 0.538
O 0.095 0.115 0.318
O 0.631 0.400 0.523
O 0.626 0.158 0.311
O 0.649 0.837 0.129
O 0.202 0.502 0.811
O 0.056 0.807 0.424
O 0.708 0.673 0.543
O 0.495 0.665 0.410
O 0.474 0.118 0.127
O 0.282 0.340 0.040
O 0.004 0.916 0.977
O 0.910 0.620 0.774
O 0.001 0.251 0.531
O 0.904 0.951 0.250
O 0.575 0.583 0.840
O 0.409 0.779 0.693
O 0.240 0.028 0.056
O 0.039 0.540 0.060
O 0.168 0.149 0.761
O 0.791 0.405 0.704
O 0.491 0.199 0.862
O 0.323 0.729 0.966
O 0.134 0.481 0.303
O 0.061 0.912 0.704
O 0.738 0.371 0.969
O 0.591 0.896 0.803
O 0.478 0.105 0.581
O 0.333 0.278 0.402
O 0.818 0.998 0.511
La has 8 or 9 O at 2.38–2.85 Å; Cr has 4 O at 1.57–1.80 Å.

The relaxation of S13 on the coarser k-mesh, printed by the script:
step   energy/eV  volume/Å³  force/(eV/Å)  pressure/GPa  cycles
   1  -601.94795    763.422        0.6735        -2.166      21
   2  -601.94242    748.239        0.6619        -1.706      21
   3  -602.08026    751.523        0.0806         0.247      19
   4  -602.08523    754.269        0.0829         0.035      23
   5  -602.08705    753.808        0.0256        -0.054      24

VASP's OSZICAR for S13, on the final 3×3×3 k-mesh:
       N       E                     dE             d eps       ncg     rms          rms(c)
DAV:   1    -0.623728549824E+03   -0.62373E+03   -0.42233E+01 11490   0.115E+02    0.356E+01
DAV:   2    -0.640667676262E+03   -0.16939E+02   -0.80503E+01 12230   0.194E+02    0.618E+01
DAV:   3    -0.601440112054E+03    0.39228E+02   -0.37394E+01  8680   0.168E+02    0.649E+00
DAV:   4    -0.601999715400E+03   -0.55960E+00   -0.11578E+01 13220   0.501E+01    0.406E+00
DAV:   5    -0.602031766360E+03   -0.32051E-01   -0.23132E+00 13700   0.155E+01    0.204E+00
DAV:   6    -0.602062354294E+03   -0.30588E-01   -0.71431E-01 14280   0.755E+00    0.126E+00
DAV:   7    -0.602081028122E+03   -0.18674E-01   -0.23663E-01 14280   0.425E+00    0.113E+00
DAV:   8    -0.602084227478E+03   -0.31994E-02   -0.11693E-01 14270   0.307E+00    0.770E-01
DAV:   9    -0.602083636413E+03    0.59107E-03   -0.53326E-02 14280   0.215E+00    0.439E-01
DAV:  10    -0.602086500795E+03   -0.28644E-02   -0.22412E-02 14280   0.130E+00    0.530E-01
DAV:  11    -0.602087790387E+03   -0.12896E-02   -0.10555E-02 14280   0.780E-01    0.522E-01
DAV:  12    -0.602088049124E+03   -0.25874E-03   -0.54798E-03 14180   0.667E-01    0.348E-01
DAV:  13    -0.602086864961E+03    0.11842E-02   -0.41719E-03 12700   0.109E+00    0.187E-01
DAV:  14    -0.602087283499E+03   -0.41854E-03   -0.47337E-03 14280   0.511E-01    0.162E-01
DAV:  15    -0.602087311474E+03   -0.27975E-04   -0.14666E-03 13460   0.346E-01    0.144E-01
DAV:  16    -0.602087344577E+03   -0.33104E-04   -0.54687E-04 10800   0.178E-01    0.144E-01
DAV:  17    -0.602087376947E+03   -0.32370E-04   -0.25673E-04 10680   0.139E-01    0.149E-01
DAV:  18    -0.602087281115E+03    0.95832E-04   -0.12184E-04  8980   0.121E-01    0.120E-01
DAV:  19    -0.602087148904E+03    0.13221E-03   -0.35131E-04 10900   0.166E-01    0.588E-02
DAV:  20    -0.602087145674E+03    0.32304E-05   -0.23769E-04 10250   0.148E-01    0.559E-02
DAV:  21    -0.602087154568E+03   -0.88939E-05   -0.58559E-05  7190   0.116E-01
   1 F= -.60208715E+03 E0= -.60208715E+03  d E =-.638716E-22

La2Cr4O15, as DFT relaxed it:
P-1; a 7.048, b 9.537, c 9.754, α 102.5, β 92.1, γ 109.4
La 2i 0.661 0.463 0.813
La 2i 0.398 0.977 0.192
Cr 2i 0.734 0.727 0.528
Cr 2i 0.791 0.866 0.091
Cr 2i 0.805 0.222 0.513
Cr 2i 0.756 0.373 0.116
O 2i 0.670 0.874 0.586
O 2i 0.982 0.053 0.824
O 2i 0.698 0.217 0.662
O 2i 0.435 0.399 0.594
O 2i 0.647 0.496 0.090
O 2i 0.685 0.077 0.385
O 2i 0.231 0.344 0.343
O 2i 0.045 0.215 0.550
O 2i 0.217 0.707 0.047
O 2i 0.699 0.992 0.044
O 2i 0.379 0.212 0.810
O 2i 0.790 0.737 0.953
O 2i 0.816 0.374 0.473
O 2i 0.024 0.536 0.791
O 2i 0.395 0.750 0.810
La has 9 O at 2.45–2.76 Å; Cr has 4 O at 1.57–1.74 Å.

The relaxation of La2Cr4O15 on the coarser k-mesh, printed by the script:
step   energy/eV  volume/Å³  force/(eV/Å)  pressure/GPa  cycles
   1   -522.1707     606.75        0.7178        -1.979       5
   2   -522.1707     606.75        0.7186        -1.995      18
   3  -522.17456    594.693        0.7061        -1.301      22
   4  -522.26947    598.277         0.046         0.154      19
   5  -522.27185     599.46        0.0128        -0.112      30

VASP's OSZICAR for La2Cr4O15, on the final 4×3×3 k-mesh:
       N       E                     dE             d eps       ncg     rms          rms(c)
DAV:   1    -0.543161362076E+03   -0.54316E+03   -0.65644E+01 14562   0.119E+02    0.349E+01
DAV:   2    -0.550827584305E+03   -0.76662E+01   -0.10341E+02 13482   0.199E+02    0.540E+01
DAV:   3    -0.521215222657E+03    0.29612E+02   -0.48791E+01 11475   0.178E+02    0.794E+00
DAV:   4    -0.522010977636E+03   -0.79575E+00   -0.14603E+01 16083   0.542E+01    0.346E+00
DAV:   5    -0.522264668458E+03   -0.25369E+00   -0.33369E+00 16065   0.188E+01    0.283E+00
DAV:   6    -0.522248720764E+03    0.15948E-01   -0.81182E-01 16236   0.113E+01    0.136E+00
DAV:   7    -0.522257045237E+03   -0.83245E-02   -0.29322E-01 16398   0.469E+00    0.581E-01
DAV:   8    -0.522264851179E+03   -0.78059E-02   -0.14357E-01 16398   0.388E+00    0.418E-01
DAV:   9    -0.522270005000E+03   -0.51538E-02   -0.65804E-02 16416   0.251E+00    0.375E-01
DAV:  10    -0.522272221757E+03   -0.22168E-02   -0.28161E-02 16416   0.158E+00    0.268E-01
DAV:  11    -0.522273482664E+03   -0.12609E-02   -0.14929E-02 16416   0.112E+00    0.253E-01
DAV:  12    -0.522273330341E+03    0.15232E-03   -0.78609E-03 16416   0.963E-01    0.966E-02
DAV:  13    -0.522273813695E+03   -0.48335E-03   -0.55301E-03 16416   0.586E-01    0.723E-02
DAV:  14    -0.522274041908E+03   -0.22821E-03   -0.27216E-03 15228   0.491E-01    0.425E-02
DAV:  15    -0.522274152969E+03   -0.11106E-03   -0.11154E-03 12825   0.292E-01    0.336E-02
DAV:  16    -0.522274209753E+03   -0.56784E-04   -0.60423E-04 12825   0.220E-01    0.180E-02
DAV:  17    -0.522274232951E+03   -0.23198E-04   -0.29493E-04 12609   0.167E-01    0.113E-02
DAV:  18    -0.522274245260E+03   -0.12310E-04   -0.16088E-04 12429   0.115E-01    0.632E-03
DAV:  19    -0.522274251919E+03   -0.66594E-05   -0.72876E-05 11007   0.952E-02
   1 F= -.52227425E+03 E0= -.52227425E+03  d E =-.148299E-31

La2Cr3O12, as DFT relaxed it:
C2/c; a 18.282, b 7.172, c 8.340, α 90.0, β 101.5, γ 90.0
La 8f 0.651 0.092 0.534
Cr 8f 0.690 0.583 0.691
Cr 4e 0.500 0.103 0.250
O 8f 0.702 0.349 0.384
O 8f 0.359 0.605 0.335
O 8f 0.523 0.225 0.416
O 8f 0.424 0.975 0.249
O 8f 0.723 0.961 0.328
O 8f 0.653 0.750 0.569
La has 9 O at 2.46–2.67 Å; Cr has 4 O at 1.62–1.66 Å.

The relaxation of La2Cr3O12 on the coarser k-mesh, printed by the script:
step   energy/eV  volume/Å³  force/(eV/Å)  pressure/GPa  cycles
   1  -440.21495    540.606        0.4426        -1.205      54
   2  -440.17825    551.487        0.4633        -2.174      33
   3  -440.27797    540.975        0.0243         0.043      30
   4  -440.27792    538.576        0.0296        -0.165      29
   5  -440.18589    522.757        0.1072         1.392      43
   6  -440.27314    535.648        0.0216         0.114      54

VASP's OSZICAR for La2Cr3O12, on the final 4×3×3 k-mesh:
       N       E                     dE             d eps       ncg     rms          rms(c)
DAV:   1    -0.444141835715E+03   -0.44414E+03   -0.11027E+01 10596   0.659E+01    0.159E+01
DAV:   2    -0.447482621226E+03   -0.33408E+01   -0.21528E+01 10866   0.110E+02    0.252E+01
DAV:   3    -0.440010408362E+03    0.74722E+01   -0.81528E+00  9554   0.826E+01    0.315E+00
DAV:   4    -0.440347799018E+03   -0.33739E+00   -0.30974E+00 12524   0.267E+01    0.413E+00
DAV:   5    -0.440523769816E+03   -0.17597E+00   -0.94177E-01 13156   0.790E+00    0.564E+00
DAV:   6    -0.440664023422E+03   -0.14025E+00   -0.40470E-01 13300   0.658E+00    0.651E+00
DAV:   7    -0.440551371591E+03    0.11265E+00   -0.10690E-01 13276   0.455E+00    0.563E+00
DAV:   8    -0.440480486221E+03    0.70885E-01   -0.30447E-02 11540   0.341E+00    0.506E+00
DAV:   9    -0.440434069691E+03    0.46417E-01   -0.33872E-02 13212   0.199E+00    0.453E+00
DAV:  10    -0.440417762428E+03    0.16307E-01   -0.14393E-02 13300   0.141E+00    0.428E+00
DAV:  11    -0.440404938220E+03    0.12824E-01   -0.80461E-03 13300   0.944E-01    0.407E+00
DAV:  12    -0.440421875450E+03   -0.16937E-01   -0.25367E-03 12884   0.857E-01    0.420E+00
DAV:  13    -0.440297097298E+03    0.12478E+00   -0.10745E-01 11756   0.372E+00    0.274E+00
DAV:  14    -0.440273294564E+03    0.23803E-01   -0.19800E-01 13300   0.302E+00    0.160E+00
DAV:  15    -0.440292217830E+03   -0.18923E-01   -0.38713E-02 13116   0.239E+00    0.187E+00
DAV:  16    -0.440288629892E+03    0.35879E-02   -0.46045E-03 12196   0.113E+00    0.174E+00
DAV:  17    -0.440269684984E+03    0.18945E-01   -0.36177E-02 12052   0.228E+00    0.124E+00
DAV:  18    -0.440272735349E+03   -0.30504E-02   -0.26409E-02 13124   0.152E+00    0.102E+00
DAV:  19    -0.440274271700E+03   -0.15364E-02   -0.59969E-03 13284   0.767E-01    0.849E-01
DAV:  20    -0.440277628518E+03   -0.33568E-02   -0.42808E-03 12148   0.679E-01    0.829E-01
DAV:  21    -0.440278885260E+03   -0.12567E-02   -0.24268E-03 11888   0.390E-01    0.809E-01
DAV:  22    -0.440278366590E+03    0.51867E-03   -0.31410E-04 11916   0.243E-01    0.759E-01
DAV:  23    -0.440277540055E+03    0.82654E-03   -0.26189E-04  9518   0.183E-01    0.649E-01
DAV:  24    -0.440278030378E+03   -0.49032E-03   -0.13549E-04  8892   0.201E-01    0.607E-01
DAV:  25    -0.440276074168E+03    0.19562E-02   -0.12280E-03 11886   0.339E-01    0.445E-01
DAV:  26    -0.440275881399E+03    0.19277E-03   -0.57364E-04 11476   0.235E-01    0.411E-01
DAV:  27    -0.440274495574E+03    0.13858E-02   -0.19276E-03 11916   0.383E-01    0.264E-01
DAV:  28    -0.440274328672E+03    0.16690E-03   -0.12563E-03 11556   0.317E-01    0.232E-01
DAV:  29    -0.440273678938E+03    0.64973E-03   -0.29804E-03 12284   0.484E-01    0.106E-01
DAV:  30    -0.440273916089E+03   -0.23715E-03   -0.34058E-03 12020   0.438E-01    0.184E-01
DAV:  31    -0.440273988542E+03   -0.72453E-04   -0.81555E-04 11380   0.324E-01    0.188E-01
DAV:  32    -0.440274032106E+03   -0.43564E-04   -0.30567E-04  9444   0.144E-01    0.248E-01
DAV:  33    -0.440274070333E+03   -0.38227E-04   -0.13095E-04  8804   0.136E-01    0.265E-01
DAV:  34    -0.440274074220E+03   -0.38866E-05   -0.23094E-05  6036   0.877E-02
   1 F= -.44027407E+03 E0= -.44027407E+03  d E =-.159195E-28

CrO3, as DFT relaxed it:
Ama2; a 5.681, b 8.273, c 4.669, α 90.0, β 90.0, γ 90.0
Cr 4b 0.250 0.103 0.493
O 4b 0.750 0.382 0.327
O 4b 0.750 0.223 0.862
O 4a 0.500 0.000 0.377
Cr has 4 O at 1.56–1.74 Å.

The relaxation of CrO3 on the coarser k-mesh, printed by the script:
step  energy/eV  volume/Å³  force/(eV/Å)  pressure/GPa  cycles
   1  -80.81726    115.092        0.6281        -2.723      11
   2  -80.82707    112.804         0.618        -2.332      11
   3  -80.84376    109.092        0.0304         0.205      11
   4  -80.84504    109.699        0.0151         0.049      11

VASP's OSZICAR for CrO3, on the final 6×6×4 k-mesh:
       N       E                     dE             d eps       ncg     rms          rms(c)
DAV:   1    -0.822634435254E+02   -0.82263E+02   -0.22171E+00  6232   0.629E+01    0.102E+01
DAV:   2    -0.861130769168E+02   -0.38496E+01   -0.61135E+00  7176   0.124E+02    0.244E+01
DAV:   3    -0.809607348911E+02    0.51523E+01   -0.32060E+00  7080   0.103E+02    0.168E+00
DAV:   4    -0.808685253565E+02    0.92210E-01   -0.67264E-01  6792   0.665E+00    0.148E+00
DAV:   5    -0.808477195670E+02    0.20806E-01   -0.20929E-02  7144   0.474E+00    0.501E-01
DAV:   6    -0.808458758441E+02    0.18437E-02   -0.75992E-03  7088   0.267E+00    0.234E-01
DAV:   7    -0.808458973424E+02   -0.21498E-04   -0.70952E-04  6328   0.432E-01    0.129E-01
DAV:   8    -0.808458462920E+02    0.51050E-04   -0.16262E-04  7168   0.290E-01    0.626E-02
DAV:   9    -0.808458371618E+02    0.91302E-05   -0.16980E-05  5664   0.868E-02    0.415E-02
DAV:  10    -0.808458255917E+02    0.11570E-04   -0.28036E-05  5760   0.147E-01    0.923E-03
DAV:  11    -0.808458251970E+02    0.39469E-06   -0.23628E-06  2856   0.291E-02
   1 F= -.80845825E+02 E0= -.80845825E+02  d E =-.101777E-18

Cr8O21, as DFT relaxed it:
P-1; a 5.382, b 6.499, c 11.751, α 75.8, β 88.8, γ 77.8
Cr 2i 0.700 0.670 0.108
Cr 2i 0.338 0.136 0.257
Cr 2i 0.844 0.147 0.069
Cr 2i 0.734 0.263 0.521
O 2i 0.379 0.958 0.397
O 2i 0.188 0.788 0.601
O 2i 0.261 0.378 0.264
O 2i 0.087 0.160 0.940
O 2i 0.685 0.620 0.245
O 2i 0.583 0.202 0.950
O 2i 0.608 0.097 0.189
O 2i 0.025 0.714 0.416
O 2i 0.793 0.449 0.061
O 2i 0.882 0.921 0.817
O 1h 0.500 0.500 0.500
Cr has 4 or 6 O at 1.56–1.98 Å, not counting any longer bonds.

The relaxation of Cr8O21 on the coarser k-mesh, printed by the script:
step   energy/eV  volume/Å³  force/(eV/Å)  pressure/GPa  cycles
   1  -306.13834    421.525        0.7379        -3.533      23
   2  -306.22663    413.238        0.7371        -3.266      12
   3  -306.34728    403.179        0.5329        -2.209      13
   4  -306.43807    390.082        0.1585        -0.428      13
   5  -306.43574    389.268        0.1362        -0.105      14
   6  -306.45015    388.771        0.0618         0.194      12
   7  -306.45101    389.107        0.0283        -0.002      12

VASP's OSZICAR for Cr8O21, on the final 5×4×2 k-mesh:
       N       E                     dE             d eps       ncg     rms          rms(c)
DAV:   1     0.691050848262E+04    0.69105E+04   -0.11117E+05 15632   0.219E+03
DAV:   2     0.131809648752E+04   -0.55924E+04   -0.53440E+04 19560   0.121E+03
DAV:   3    -0.930250782528E+02   -0.14111E+04   -0.12976E+04 26088   0.743E+02
DAV:   4    -0.445032455529E+03   -0.35201E+03   -0.32583E+03 27528   0.464E+02
DAV:   5    -0.500753714537E+03   -0.55721E+02   -0.54200E+02 27160   0.227E+02
DAV:   6    -0.508711546219E+03   -0.79578E+01   -0.77921E+01 27256   0.619E+01    0.977E+01
DAV:   7    -0.304958902354E+03    0.20375E+03   -0.14485E+02 25168   0.184E+02    0.473E+01
DAV:   8    -0.308768815944E+03   -0.38099E+01   -0.94386E+01 26552   0.990E+01    0.457E+01
DAV:   9    -0.307104289320E+03    0.16645E+01   -0.11552E+01 25864   0.477E+01    0.405E+01
DAV:  10    -0.309046575358E+03   -0.19423E+01   -0.17713E+00 27256   0.217E+01    0.303E+01
DAV:  11    -0.307820523454E+03    0.12261E+01   -0.12203E+01 23554   0.943E+01    0.161E+01
DAV:  12    -0.306081023661E+03    0.17395E+01   -0.27976E+00 26376   0.366E+01    0.573E+00
DAV:  13    -0.306503286207E+03   -0.42226E+00   -0.73204E-01 26944   0.117E+01    0.366E+00
DAV:  14    -0.306475398976E+03    0.27887E-01   -0.97124E-02 26304   0.560E+00    0.180E+00
DAV:  15    -0.306480695706E+03   -0.52967E-02   -0.78107E-02 25992   0.687E+00    0.178E+00
DAV:  16    -0.306458372429E+03    0.22323E-01   -0.45844E-02 23736   0.447E+00    0.697E-01
DAV:  17    -0.306456823747E+03    0.15487E-02   -0.15043E-02 27104   0.128E+00    0.380E-01
DAV:  18    -0.306455245427E+03    0.15783E-02   -0.28902E-03 25976   0.900E-01    0.174E-01
DAV:  19    -0.306455035285E+03    0.21014E-03   -0.86721E-04 25984   0.427E-01    0.849E-02
DAV:  20    -0.306454987280E+03    0.48004E-04   -0.39178E-04 25168   0.293E-01    0.500E-02
DAV:  21    -0.306454985250E+03    0.20301E-05   -0.97255E-05 19920   0.151E-01    0.289E-02
DAV:  22    -0.306454982424E+03    0.28267E-05   -0.38896E-05 15776   0.913E-02
   1 F= -.30645498E+03 E0= -.30645498E+03  d E =-.507509E-80  mag=     5.9967

Cr3O8, as DFT relaxed it:
Pnnm; a 6.914, b 7.843, c 5.370, α 90.0, β 90.0, γ 90.0
Cr 2d 0.500 0.000 0.000
Cr 4g 0.206 0.329 0.000
O 4g 0.961 0.805 0.000
O 4g 0.421 0.232 0.000
O 8h 0.315 0.953 0.754
Cr has 4 or 6 O at 1.55–1.90 Å, not counting any longer bonds.

The relaxation of Cr3O8 on the coarser k-mesh, printed by the script:
step   energy/eV  volume/Å³  force/(eV/Å)  pressure/GPa  cycles
   1  -230.87012     317.96        0.7566        -2.478      27
   2  -230.94597    311.635        0.7447         -1.97      13
   3  -231.04636    302.472        0.4224        -1.391      17
   4  -231.07682    295.343        0.1179        -0.482      15
   5  -231.08544    290.408         0.097         0.246      14
   6  -231.08712    290.569        0.0438         0.183      11
   7  -231.08569     292.03        0.0443        -0.183      13
   8   -231.0864    291.205        0.0062        -0.058      13

VASP's OSZICAR for Cr3O8, on the final 6×5×4 k-mesh:
       N       E                     dE             d eps       ncg     rms          rms(c)
DAV:   1     0.512255749829E+04    0.51226E+04   -0.85234E+04 19512   0.219E+03
DAV:   2     0.914955588131E+03   -0.42076E+04   -0.40294E+04 24256   0.119E+03
DAV:   3    -0.108072234949E+03   -0.10230E+04   -0.94056E+03 32456   0.701E+02
DAV:   4    -0.348505754725E+03   -0.24043E+03   -0.22181E+03 34328   0.416E+02
DAV:   5    -0.383434459818E+03   -0.34929E+02   -0.34040E+02 33640   0.177E+02
DAV:   6    -0.388005306962E+03   -0.45708E+01   -0.44657E+01 33600   0.451E+01    0.852E+01
DAV:   7    -0.230767917164E+03    0.15724E+03   -0.10536E+02 31328   0.179E+02    0.408E+01
DAV:   8    -0.234482678499E+03   -0.37148E+01   -0.65845E+01 32960   0.104E+02    0.419E+01
DAV:   9    -0.233741131706E+03    0.74155E+00   -0.78838E+00 31744   0.333E+01    0.387E+01
DAV:  10    -0.233509615985E+03    0.23152E+00   -0.53459E-01 33440   0.817E+00    0.396E+01
DAV:  11    -0.234853442036E+03   -0.13438E+01   -0.19094E+00 32080   0.258E+01    0.236E+01
DAV:  12    -0.231022517993E+03    0.38309E+01   -0.56957E+00 32488   0.679E+01    0.645E+00
DAV:  13    -0.231016866942E+03    0.56511E-02   -0.98455E-01 31688   0.817E+00    0.514E+00
DAV:  14    -0.231049892477E+03   -0.33026E-01   -0.27297E-01 33048   0.568E+00    0.433E+00
DAV:  15    -0.231062722434E+03   -0.12830E-01   -0.29399E-01 29336   0.956E+00    0.180E+00
DAV:  16    -0.231071514291E+03   -0.87919E-02   -0.33763E-02 33368   0.281E+00    0.107E+00
DAV:  17    -0.231072856366E+03   -0.13421E-02   -0.61048E-03 33464   0.819E-01    0.885E-01
DAV:  18    -0.231073612438E+03   -0.75607E-03   -0.42188E-03 32920   0.949E-01    0.318E-01
DAV:  19    -0.231073800503E+03   -0.18807E-03   -0.19216E-03 33736   0.547E-01    0.189E-01
DAV:  20    -0.231073994051E+03   -0.19355E-03   -0.69745E-04 32840   0.253E-01    0.140E-01
DAV:  21    -0.231074207788E+03   -0.21374E-03   -0.10116E-03 31544   0.253E-01    0.133E-01
DAV:  22    -0.231074294597E+03   -0.86810E-04   -0.71847E-04 25240   0.246E-01    0.101E-01
DAV:  23    -0.231074357652E+03   -0.63054E-04   -0.32835E-03 29592   0.422E-01    0.637E-02
DAV:  24    -0.231074449669E+03   -0.92017E-04   -0.35170E-03 31944   0.418E-01    0.860E-02
DAV:  25    -0.231074562368E+03   -0.11270E-03   -0.47229E-04 26064   0.162E-01    0.632E-02
DAV:  26    -0.231074610507E+03   -0.48139E-04   -0.21045E-03 28880   0.298E-01    0.493E-02
DAV:  27    -0.231074690453E+03   -0.79946E-04   -0.73029E-04 23408   0.187E-01    0.426E-02
DAV:  28    -0.231074685327E+03    0.51264E-05   -0.81862E-05 17312   0.812E-02    0.367E-02
DAV:  29    -0.231074524962E+03    0.16036E-03   -0.15514E-03 24344   0.258E-01    0.278E-02
DAV:  30    -0.231074549289E+03   -0.24327E-04   -0.39275E-04 20784   0.137E-01    0.212E-02
DAV:  31    -0.231074468590E+03    0.80699E-04   -0.91107E-04 22760   0.198E-01    0.203E-02
DAV:  32    -0.231074413953E+03    0.54637E-04   -0.93780E-04 25712   0.197E-01    0.216E-02
DAV:  33    -0.231074451497E+03   -0.37544E-04   -0.15356E-04 17808   0.899E-02    0.212E-02
DAV:  34    -0.231074481383E+03   -0.29886E-04   -0.14899E-05 12392   0.460E-02    0.222E-02
DAV:  35    -0.231074480464E+03    0.91857E-06   -0.54393E-06 10224   0.389E-02
   1 F= -.23107448E+03 E0= -.23106258E+03  d E =-.238015E-01  mag=     4.0000

